# Phonons of S7 in DFT: Ra2HoIn2I13

Calculated with VASP (r²SCAN+rVV10) and phonopy.

## The displacements

| Run | Atom | Displacement (Å) | Energy above the undisplaced cell (meV) | Restoring force over displacement (eV/Å²) | Electronic steps |
| --- | --- | --- | --- | --- | --- |
| 1 | In 1 | 0.0200 0.0003 0.0003 | 1.53 | 7.355 | 10 |
| 2 | In 1 | −0.0069 0.0188 −0.0008 | 1.66 | 8.070 | 21 |
| 3 | In 1 | −0.0070 0.0071 0.0173 | 1.51 | 8.107 | 19 |
| 4 | In 2 | 0.0200 0.0003 0.0003 | 2.13 | 10.845 | 21 |
| 5 | In 2 | −0.0069 0.0188 −0.0008 | 1.31 | 6.480 | 20 |
| 6 | In 2 | −0.0070 0.0071 0.0173 | 1.22 | 6.403 | 11 |
| 7 | I 3 | 0.0200 0.0003 0.0003 | 0.46 | 2.335 | 19 |
| 8 | I 3 | −0.0069 0.0188 −0.0008 | 0.20 | 1.307 | 10 |
| 9 | I 3 | −0.0070 0.0071 0.0173 | 1.07 | 5.433 | 10 |
| 10 | I 4 | 0.0200 0.0003 0.0003 | 0.33 | 1.869 | 23 |
| 11 | I 4 | −0.0069 0.0188 −0.0008 | 0.41 | 2.111 | 11 |
| 12 | I 4 | −0.0070 0.0071 0.0173 | 0.67 | 3.010 | 20 |
| 13 | I 5 | 0.0200 0.0003 0.0003 | 0.38 | 1.829 | 18 |
| 14 | I 5 | −0.0069 0.0188 −0.0008 | 0.63 | 2.969 | 10 |
| 15 | I 5 | −0.0070 0.0071 0.0173 | 0.37 | 2.289 | 18 |
| 16 | I 6 | 0.0200 0.0003 0.0003 | 0.74 | 4.128 | 11 |
| 17 | I 6 | −0.0069 0.0188 −0.0008 | 0.41 | 2.068 | 17 |
| 18 | I 6 | −0.0070 0.0071 0.0173 | 0.36 | 2.033 | 11 |
| 19 | I 7 | 0.0200 0.0003 0.0003 | 0.85 | 4.768 | 24 |
| 20 | I 7 | −0.0069 0.0188 −0.0008 | 0.26 | 1.623 | 20 |
| 21 | I 7 | −0.0070 0.0071 0.0173 | 0.27 | 1.607 | 25 |
| 22 | I 8 | 0.0200 0.0003 0.0003 | 0.42 | 2.496 | 19 |
| 23 | I 8 | −0.0069 0.0188 −0.0008 | 0.93 | 4.552 | 18 |
| 24 | I 8 | −0.0070 0.0071 0.0173 | 0.54 | 2.373 | 15 |
| 25 | I 9 | 0.0200 0.0003 0.0003 | 0.48 | 2.295 | 20 |
| 26 | I 9 | −0.0069 0.0188 −0.0008 | 1.06 | 5.307 | 27 |
| 27 | I 9 | −0.0070 0.0071 0.0173 | 0.21 | 1.314 | 15 |
| 28 | I 10 | 0.0200 0.0003 0.0003 | 0.38 | 2.552 | 10 |
| 29 | I 10 | −0.0069 0.0188 −0.0008 | 0.49 | 2.424 | 18 |
| 30 | I 10 | −0.0070 0.0071 0.0173 | 1.00 | 4.400 | 11 |
| 31 | I 11 | 0.0200 0.0003 0.0003 | 1.57 | 7.608 | 10 |
| 32 | I 11 | −0.0069 0.0188 −0.0008 | 0.18 | 1.145 | 14 |
| 33 | I 11 | −0.0070 0.0071 0.0173 | 0.20 | 1.115 | 20 |
| 34 | I 12 | 0.0200 0.0003 0.0003 | 0.55 | 3.169 | 15 |
| 35 | I 12 | −0.0069 0.0188 −0.0008 | 0.86 | 4.300 | 10 |
| 36 | I 12 | −0.0070 0.0071 0.0173 | 0.87 | 4.387 | 15 |
| 37 | I 13 | 0.0200 0.0003 0.0003 | 0.91 | 4.679 | 18 |
| 38 | I 13 | −0.0069 0.0188 −0.0008 | 0.76 | 3.535 | 20 |
| 39 | I 13 | −0.0070 0.0071 0.0173 | 0.72 | 3.573 | 10 |
| 40 | I 14 | 0.0200 0.0003 0.0003 | 0.88 | 4.632 | 13 |
| 41 | I 14 | −0.0069 0.0188 −0.0008 | 0.96 | 4.732 | 19 |
| 42 | I 14 | −0.0070 0.0071 0.0173 | 0.94 | 4.877 | 15 |
| 43 | I 15 | 0.0200 0.0003 0.0003 | 0.35 | 1.844 | 19 |
| 44 | I 15 | −0.0069 0.0188 −0.0008 | 0.88 | 4.212 | 17 |
| 45 | I 15 | −0.0070 0.0071 0.0173 | 0.85 | 4.321 | 18 |
| 46 | Ho 16 | 0.0200 0.0003 0.0003 | 1.53 | 7.239 | 20 |
| 47 | Ho 16 | −0.0069 0.0188 −0.0008 | 1.34 | 6.994 | 20 |
| 48 | Ho 16 | −0.0070 0.0071 0.0173 | 1.48 | 7.052 | 40 |
| 49 | Ra 17 | 0.0200 0.0003 0.0003 | 0.44 | 1.882 | 18 |
| 50 | Ra 17 | −0.0069 0.0188 −0.0008 | 0.44 | 2.411 | 29 |
| 51 | Ra 17 | −0.0070 0.0071 0.0173 | 0.52 | 2.819 | 18 |
| 52 | Ra 18 | 0.0200 0.0003 0.0003 | 0.44 | 1.882 | 18 |
| 53 | Ra 18 | −0.0069 0.0188 −0.0008 | 0.56 | 2.812 | 18 |
| 54 | Ra 18 | −0.0070 0.0071 0.0173 | 0.51 | 2.386 | 24 |
| 55 | In 1 | −0.0200 −0.0003 −0.0003 | 1.42 | 7.537 | 23 |
| 56 | In 1 | 0.0069 −0.0188 0.0008 | 1.54 | 7.932 | 22 |
| 57 | In 1 | 0.0070 −0.0071 −0.0173 | 1.70 | 7.980 | 19 |
| 58 | In 2 | −0.0200 −0.0003 −0.0003 | 2.09 | 10.367 | 23 |
| 59 | In 2 | 0.0069 −0.0188 0.0008 | 1.24 | 6.341 | 10 |
| 60 | In 2 | 0.0070 −0.0071 −0.0173 | 1.25 | 6.549 | 15 |
| 61 | I 3 | −0.0200 −0.0003 −0.0003 | 0.47 | 2.460 | 10 |
| 62 | I 3 | 0.0069 −0.0188 0.0008 | 0.31 | 1.433 | 10 |
| 63 | I 3 | 0.0070 −0.0071 −0.0173 | 1.07 | 5.515 | 19 |
| 64 | I 4 | −0.0200 −0.0003 −0.0003 | 0.39 | 1.794 | 11 |
| 65 | I 4 | 0.0069 −0.0188 0.0008 | 0.45 | 2.408 | 10 |
| 66 | I 4 | 0.0070 −0.0071 −0.0173 | 0.54 | 3.015 | 19 |
| 67 | I 5 | −0.0200 −0.0003 −0.0003 | 0.35 | 1.784 | 20 |
| 68 | I 5 | 0.0069 −0.0188 0.0008 | 0.46 | 3.170 | 20 |
| 69 | I 5 | 0.0070 −0.0071 −0.0173 | 0.52 | 2.431 | 15 |
| 70 | I 6 | −0.0200 −0.0003 −0.0003 | 0.81 | 3.981 | 18 |
| 71 | I 6 | 0.0069 −0.0188 0.0008 | 0.37 | 2.225 | 15 |
| 72 | I 6 | 0.0070 −0.0071 −0.0173 | 0.43 | 2.123 | 22 |
| 73 | I 7 | −0.0200 −0.0003 −0.0003 | 1.00 | 4.838 | 10 |
| 74 | I 7 | 0.0069 −0.0188 0.0008 | 0.32 | 1.665 | 15 |
| 75 | I 7 | 0.0070 −0.0071 −0.0173 | 0.33 | 1.506 | 18 |
| 76 | I 8 | −0.0200 −0.0003 −0.0003 | 0.51 | 2.354 | 15 |
| 77 | I 8 | 0.0069 −0.0188 0.0008 | 0.85 | 4.554 | 10 |
| 78 | I 8 | 0.0070 −0.0071 −0.0173 | 0.40 | 2.323 | 18 |
| 79 | I 9 | −0.0200 −0.0003 −0.0003 | 0.42 | 2.381 | 11 |
| 80 | I 9 | 0.0069 −0.0188 0.0008 | 1.11 | 5.537 | 18 |
| 81 | I 9 | 0.0070 −0.0071 −0.0173 | 0.29 | 1.389 | 10 |
| 82 | I 10 | −0.0200 −0.0003 −0.0003 | 0.58 | 2.373 | 11 |
| 83 | I 10 | 0.0069 −0.0188 0.0008 | 0.46 | 2.338 | 18 |
| 84 | I 10 | 0.0070 −0.0071 −0.0173 | 0.75 | 4.509 | 11 |
| 85 | I 11 | −0.0200 −0.0003 −0.0003 | 1.50 | 7.876 | 15 |
| 86 | I 11 | 0.0069 −0.0188 0.0008 | 0.26 | 1.138 | 17 |
| 87 | I 11 | 0.0070 −0.0071 −0.0173 | 0.26 | 1.147 | 19 |
| 88 | I 12 | −0.0200 −0.0003 −0.0003 | 0.61 | 3.092 | 23 |
| 89 | I 12 | 0.0069 −0.0188 0.0008 | 0.89 | 4.372 | 25 |
| 90 | I 12 | 0.0070 −0.0071 −0.0173 | 0.85 | 4.120 | 17 |
| 91 | I 13 | −0.0200 −0.0003 −0.0003 | 0.94 | 4.843 | 10 |
| 92 | I 13 | 0.0069 −0.0188 0.0008 | 0.69 | 3.671 | 18 |
| 93 | I 13 | 0.0070 −0.0071 −0.0173 | 0.70 | 3.679 | 18 |
| 94 | I 14 | −0.0200 −0.0003 −0.0003 | 0.89 | 4.560 | 11 |
| 95 | I 14 | 0.0069 −0.0188 0.0008 | 0.95 | 4.845 | 13 |
| 96 | I 14 | 0.0070 −0.0071 −0.0173 | 0.96 | 4.829 | 29 |
| 97 | I 15 | −0.0200 −0.0003 −0.0003 | 0.36 | 1.865 | 21 |
| 98 | I 15 | 0.0069 −0.0188 0.0008 | 0.81 | 4.170 | 20 |
| 99 | I 15 | 0.0070 −0.0071 −0.0173 | 0.85 | 4.194 | 21 |
| 100 | Ho 16 | −0.0200 −0.0003 −0.0003 | 1.35 | 7.220 | 15 |
| 101 | Ho 16 | 0.0069 −0.0188 0.0008 | 1.45 | 7.078 | 15 |
| 102 | Ho 16 | 0.0070 −0.0071 −0.0173 | 1.36 | 7.118 | 40 |
| 103 | Ra 17 | −0.0200 −0.0003 −0.0003 | 0.32 | 1.917 | 10 |
| 104 | Ra 17 | 0.0069 −0.0188 0.0008 | 0.53 | 2.386 | 25 |
| 105 | Ra 17 | 0.0070 −0.0071 −0.0173 | 0.61 | 2.816 | 19 |
| 106 | Ra 18 | −0.0200 −0.0003 −0.0003 | 0.31 | 1.918 | 15 |
| 107 | Ra 18 | 0.0069 −0.0188 0.0008 | 0.57 | 2.856 | 19 |
| 108 | Ra 18 | 0.0070 −0.0071 −0.0173 | 0.45 | 2.439 | 10 |

## The run that the report quotes

```
DAV:  15    -0.544738695057E+03   -0.83069E-05   -0.12444E-04  2544   0.643E-02    0.590E-02
DAV:  16    -0.544738695814E+03   -0.75671E-06   -0.67575E-06  2496   0.200E-02    0.784E-02
DAV:  17    -0.544738696700E+03   -0.88610E-06   -0.71887E-07  1344   0.858E-03    0.714E-02
DAV:  18    -0.544738696938E+03   -0.23795E-06   -0.34304E-05  2664   0.336E-02    0.135E-02
DAV:  19    -0.544738698883E+03   -0.19457E-05   -0.28361E-05  2384   0.215E-02    0.510E-02
DAV:  20    -0.544738698109E+03    0.77460E-06   -0.17692E-06  1704   0.148E-02    0.428E-02
DAV:  21    -0.544738697960E+03    0.14909E-06   -0.36556E-07  1216   0.103E-02
   1 F= -.54473870E+03 E0= -.54473870E+03  d E =-.996136E-12
```

```
  FREE ENERGIE OF THE ION-ELECTRON SYSTEM (eV)
  ---------------------------------------------------
  free  energy   TOTEN  =      -544.73869796 eV

  energy  without entropy=     -544.73869796  energy(sigma->0) =     -544.73869796
 POSITION                                       TOTAL-FORCE (eV/Angst)
 -----------------------------------------------------------------------------------
     -0.57335     11.75865      7.43852        -0.005644     -0.006078      0.004544
      1.46021      2.39819      1.41648        -0.215905     -0.018692     -0.011636
     -0.07838      1.72916      3.61889         0.033234      0.014567     -0.048668
     -0.35978      6.27958      7.42064         0.001158      0.000085     -0.001569
     -0.32637      9.41900      2.42824        -0.001511     -0.002482      0.004180
      2.18464      9.20440      5.79686         0.001234      0.000845      0.002569
     -2.75812      6.35786      3.95763         0.003627      0.001742      0.000212
      0.67921     10.55726      9.53719         0.004081     -0.001113     -0.001856
     -0.02654      4.15529     -0.12127         0.029825     -0.037140      0.031402
      4.58521      2.67704      5.93929         0.006545      0.001462     -0.006266
      4.04602      2.93018      1.79549         0.139911      0.029674      0.021150
      1.49310      5.74329      3.61041         0.000308     -0.000230     -0.001292
     -2.13848      9.85775      6.18058         0.003370     -0.002939     -0.000933
     -2.48568     13.44660      8.51092         0.000127     -0.000414      0.000465
     -2.81110      4.04395      9.62493         0.004096      0.007831      0.007180
     -0.27743      7.74474      4.86029        -0.004259      0.004243     -0.003649
      3.23428      8.93332      2.24315        -0.000122      0.006575      0.001586
      3.20392      5.87012      7.07814        -0.000074      0.002065      0.002583
 -----------------------------------------------------------------------------------
    total drift:                                0.003459      0.001697     -0.000006
```

Further known sources of error: the form of the fit or interpolation; the phonons' missing dipole–dipole term.
